# A shear to the peak of the stress for S7: PoGeO3

Its self-consistent runs, the preliminary ones and those for corrections included. Energies and band edges depend on the cutoff and k-points, and different programs and functionals share no zero. A gap that is reported also takes in k-points off these meshes. More runs aren't shown, and the results use them
| Program | Functional | Cutoff (eV) | Cell | Å³/atom | k-points | Energy (eV) | Band edges on its mesh (eV) | Pressure (GPa) | Largest force (eV/Å) |
| --- | --- | --- | --- | --- | --- | --- | --- | --- | --- |
| Our DFT code | r2scan+rvv10 | 500 | Ge4Po4O12 | 13.930 | 71 | −91629.70303 | 10.7022 11.5180 | −1.219 | 0.0013 |
| Our DFT code | r2scan+rvv10 | 500 | Ge4Po4O12 | 13.930 | 71 | −91629.69262 | 10.6507 11.5373 | −1.557 | 0.0021 |
| Our DFT code | r2scan+rvv10 | 500 | Ge4Po4O12 | 13.930 | 71 | −91629.71225 | 10.6409 11.5273 | −0.939 | 0.0020 |
| Our DFT code | r2scan+rvv10 | 500 | Ge4Po4O12 | 13.897 | 71 | −91629.11860 | 10.8765 11.4815 | 0.645 | 0.0064 |
| Our DFT code | r2scan+rvv10 | 500 | Ge4Po4O12 | 14.017 | 71 | −91629.13398 | 10.6835 11.2973 | 0.212 | 0.0047 |
| Our DFT code | r2scan+rvv10 | 500 | Ge4Po4O12 | 14.071 | 71 | −91629.13603 | 10.5922 11.2116 | 0.049 | 0.0096 |
| Our DFT code | r2scan+rvv10 | 500 | Ge4Po4O12 | 14.089 | 71 | −91629.13615 | 10.5599 11.1847 | −0.042 | 0.0106 |
| Our DFT code | r2scan+rvv10 | 500 | Ge4Po4O12 | 14.081 | 71 | −91629.13617 | 10.5742 11.1962 | 0.011 | 0.0056 |
| Our DFT code | r2scan+rvv10 | 500 | Ge4Po4O12 | 14.321 | 71 | −91629.01893 | 10.5063 11.4067 | 2.633 | 0.0026 |
| Our DFT code | r2scan+rvv10 | 500 | Ge4Po4O12 | 14.639 | 71 | −91629.08051 | 10.0793 11.0703 | 0.696 | 0.0068 |
| Our DFT code | r2scan+rvv10 | 500 | Ge4Po4O12 | 14.765 | 71 | −91629.09814 | 9.9280 10.9094 | −0.123 | 0.0054 |
| Our DFT code | r2scan+rvv10 | 500 | Ge4Po4O12 | 14.760 | 71 | −91629.09890 | 9.9258 10.9201 | −0.020 | 0.0074 |
| Our DFT code | r2scan+rvv10 | 500 | Ge4Po4O12 | 14.758 | 71 | −91629.09882 | 9.9253 10.9192 | −0.012 | 0.0066 |
| Our DFT code | r2scan+rvv10 | 500 | Ge4Po4O12 | 14.756 | 71 | −91629.09881 | 9.9271 10.9223 | 0.013 | 0.0086 |
| Our DFT code | r2scan+rvv10 | 500 | Ge4Po4O12 | 14.756 | 71 | −91629.09883 | 9.9268 10.9213 | 0.004 | 0.0071 |
| Our DFT code | r2scan+rvv10 | 500 | Ge4Po4O12 | 13.960 | 71 | −91629.37426 | 10.7015 11.4260 | −0.228 | 0.0143 |
| Our DFT code | r2scan+rvv10 | 500 | Ge4Po4O12 | 13.919 | 71 | −91629.37602 | 10.7729 11.4911 | −0.036 | 0.0078 |
| Our DFT code | r2scan+rvv10 | 500 | Ge4Po4O12 | 13.911 | 71 | −91629.37589 | 10.7845 11.5008 | 0.043 | 0.0130 |
| Our DFT code | r2scan+rvv10 | 500 | Ge4Po4O12 | 13.915 | 71 | −91629.37602 | 10.7783 11.4955 | 0.003 | 0.0079 |
| Our DFT code | r2scan+rvv10 | 500 | Ge4Po4O12 | 14.201 | 71 | −91629.07717 | 10.6432 11.4866 | 2.452 | 0.0047 |
| Our DFT code | r2scan+rvv10 | 500 | Ge4Po4O12 | 14.524 | 71 | −91629.13307 | 10.1984 11.1707 | 0.646 | 0.0039 |
| Our DFT code | r2scan+rvv10 | 500 | Ge4Po4O12 | 14.630 | 71 | −91629.15100 | 10.0699 11.0720 | −0.042 | 0.0106 |
| Our DFT code | r2scan+rvv10 | 500 | Ge4Po4O12 | 14.631 | 37 | −91629.15138 | 10.0946 11.0907 | −0.033 | 0.0090 |
| Our DFT code | r2scan+rvv10 | 500 | Ge4Po4O12 | 14.631 | 71 | −91629.15148 | 10.0632 11.0655 | −0.033 | 0.0090 |
| Our DFT code | r2scan+rvv10 | 500 | Ge4Po4O12 | 14.626 | 37 | −91629.15129 | 10.1004 11.0974 | 0.022 | 0.0097 |
| Our DFT code | r2scan+rvv10 | 500 | Ge4Po4O12 | 14.626 | 71 | −91629.15142 | 10.0690 11.0722 | 0.021 | 0.0095 |
| Our DFT code | r2scan+rvv10 | 500 | Ge4Po4O12 | 14.628 | 37 | −91629.15133 | 10.0980 11.0950 | 0.001 | 0.0087 |
| Our DFT code | r2scan+rvv10 | 500 | Ge4Po4O12 | 14.628 | 71 | −91629.15146 | 10.0667 11.0698 | 0.000 | 0.0087 |
| Our DFT code | r2scan+rvv10 | 500 | Ge4Po4O12 | 13.998 | 71 | −91629.25777 | 10.6746 11.3473 | −0.116 | 0.0041 |
| Our DFT code | r2scan+rvv10 | 500 | Ge4Po4O12 | 13.983 | 71 | −91629.25828 | 10.7018 11.3689 | −0.029 | 0.0075 |
| Our DFT code | r2scan+rvv10 | 500 | Ge4Po4O12 | 14.164 | 71 | −91629.11057 | 10.6707 11.4873 | 2.177 | 0.0022 |
| Our DFT code | r2scan+rvv10 | 500 | Ge4Po4O12 | 14.452 | 71 | −91629.15786 | 10.2730 11.2107 | 0.639 | 0.0095 |
| Our DFT code | r2scan+rvv10 | 500 | Ge4Po4O12 | 14.558 | 71 | −91629.17314 | 10.1427 11.1145 | −0.023 | 0.0101 |
| Our DFT code | r2scan+rvv10 | 500 | Ge4Po4O12 | 14.560 | 71 | −91629.17337 | 10.1359 11.1065 | −0.019 | 0.0097 |
| Our DFT code | r2scan+rvv10 | 500 | Ge4Po4O12 | 14.558 | 71 | −91629.17337 | 10.1383 11.1097 | −0.005 | 0.0075 |
| Our DFT code | r2scan+rvv10 | 500 | Ge4Po4O12 | 14.556 | 71 | −91629.17339 | 10.1400 11.1114 | 0.006 | 0.0059 |
